# Thermal expansion and heat capacity: Mg5Zn8Sn5O4F28, polymorph S6

The nominal charges in Mg5Zn8Sn5O4F28 are Mg +2, Zn +2, Sn +2, O -2 and F -1.

Thermal expansion and heat capacity of polymorph S6, from harmonic phonons in the learned potential
| At 300 K | Value | Error bar | The bar covers |
| --- | --- | --- | --- |
| Volume expansion, first order (10⁻⁶/K) | 36.7 | ±1.8 | supercell, mesh and strain; the two theories |
| Volume expansion, quasi-harmonic over volume (10⁻⁶/K) | 35.1 | ±2.1 | the two theories; the fit's range |
| Grüneisen parameter, αBV/Cv | 0.82 | ±0.04 | supercell, mesh and strain; the two theories |
| Cp (J/(K mol of atoms)) | 21.39 | ±0.02 | supercell, mesh and strain; the expansion's bar |
| Vibrational entropy (J/(K mol of atoms)) | 25.02 | ±0.01 | supercell, mesh and strain |
| Static bulk modulus (GPa) | 61.3 | ±0.2 | supercell, mesh and strain |
| Bulk modulus, quasi-harmonic over volume (GPa) | 58.0 | ±1.8 | the fit's range |
| Cp (J/(g K)) | 0.583 | ±0.001 | supercell, mesh and strain; the expansion's bar |
| Debye temperature of the hot limit, from the mean square frequency (K) | 572 | not calculated | nothing |

Linear expansion of S6 at 300 K, to first order (10⁻⁶/K)
| Run | Along a | Along b | Along c | Least principal value | Middle | Greatest |
| --- | --- | --- | --- | --- | --- | --- |
| Main | 9.7 | 11.9 | 16.4 | 5.4 | 12.2 | 19.1 |
| Repeated with other settings | 9.7 | 13.1 | 15.2 | 5.7 | 11.0 | 19.2 |

Against temperature
| T (K) | Volume expansion, first order (10⁻⁶/K) | Volume expansion, quasi-harmonic over volume (10⁻⁶/K) | Cp, first order (J/(g K)) | Bulk modulus, quasi-harmonic over volume (GPa) |
| --- | --- | --- | --- | --- |
| 100 | 19.1 | 17.7 | 0.286 | 59.9 |
| 200 | 31.4 | 29.8 | 0.493 | 59.0 |
| 300 | 36.7 | 35.1 | 0.583 | 58.0 |
| 400 | 39.1 | 37.4 | 0.626 | 57.1 |
| 600 | 41.1 | 39.2 | 0.664 | 55.3 |
| 900 | 42.0 | none | 0.688 | none |

Sources of the error bar on the first-order volume expansion of S6, added in quadrature
| Source | Arithmetic | Change (10⁻⁶/K) |
| --- | --- | --- |
| supercell, mesh and strain | 35.90 − 36.69 | −0.79 |
| the two theories | 35.07 − 36.69 | −1.62 |

Limits and warnings
No bar covers anharmonicity beyond the quasi-harmonic level or the functional's error.
In S6 53% of the rms force at 600 K isn't harmonic, so its values at that temperature and above are rough.
For Sn in S6 44% of the rms force isn't harmonic at 300 K, so that element's motion is rough from there.
No separate long-range electric term is added to the phonons, so the splitting of longitudinal from transverse optical modes is missing at Γ and rough near it.
Values above room temperature assume that the phase survives.

Wall time and hardware
The relaxation and the phonons at rest, under strain and at each volume, with their tests, in the learned potential, for S6 (50 atoms in the cell): 237 s on one H100 and 20 CPU cores, both shared with up to five other calculations.
